# A shear to the peak of the stress for F2-1: SrNb5Pt3

Its self-consistent runs, the preliminary ones and those for corrections included. Energies and band edges depend on the cutoff and k-points, and different programs and functionals share no zero
| Program | Functional | Cutoff (eV) | Cell | Å³/atom | k-points | Energy (eV) | Pressure (GPa) | Largest force (eV/Å) |
| --- | --- | --- | --- | --- | --- | --- | --- | --- |
| Our DFT code | r2scan+rvv10 | 500 | Sr4Nb20Pt12 | 18.530 | 21 | −255880.08096 | 0.001 | 0.0087 |
| Our DFT code | r2scan+rvv10 | 500 | Sr4Nb20Pt12 | 18.530 | 45 | −255880.06013 | 0.013 | 0.0415 |
| Our DFT code | r2scan+rvv10 | 500 | Sr4Nb20Pt12 | 18.530 | 36 | −255880.03497 | 0.018 | 0.0009 |
| Our DFT code | r2scan+rvv10 | 500 | Sr4Nb20Pt12 | 18.716 | 36 | −255879.98708 | −1.457 | 0.0018 |
| Our DFT code | r2scan+rvv10 | 500 | Sr4Nb20Pt12 | 18.716 | 36 | −255879.99025 | −1.440 | 0.0008 |
| Our DFT code | r2scan+rvv10 | 500 | Sr4Nb20Pt12 | 18.716 | 36 | −255879.98777 | −1.432 | 0.0009 |
| Our DFT code | r2scan+rvv10 | 500 | Sr4Nb20Pt12 | 18.533 | 36 | −255880.03509 | −0.001 | 0.0002 |
| Our DFT code | r2scan+rvv10 | 500 | Sr4Nb20Pt12 | 18.539 | 36 | −255879.78523 | 0.212 | 0.0009 |
| Our DFT code | r2scan+rvv10 | 500 | Sr4Nb20Pt12 | 18.567 | 36 | −255879.78770 | −0.015 | 0.0007 |
| Our DFT code | r2scan+rvv10 | 500 | Sr4Nb20Pt12 | 18.612 | 36 | −255878.97430 | 0.485 | 0.0015 |
| Our DFT code | r2scan+rvv10 | 500 | Sr4Nb20Pt12 | 18.670 | 36 | −255878.98694 | −0.003 | 0.0019 |
| Our DFT code | r2scan+rvv10 | 500 | Sr4Nb20Pt12 | 18.773 | 36 | −255877.67174 | 0.612 | 0.0029 |
| Our DFT code | r2scan+rvv10 | 500 | Sr4Nb20Pt12 | 18.847 | 36 | −255877.69495 | 0.011 | 0.0026 |
| Our DFT code | r2scan+rvv10 | 500 | Sr4Nb20Pt12 | 19.023 | 36 | −255879.59300 | −3.519 | 0.0034 |
| Our DFT code | r2scan+rvv10 | 500 | Sr4Nb20Pt12 | 18.596 | 36 | −255879.85501 | −0.320 | 0.0097 |
| Our DFT code | r2scan+rvv10 | 500 | Sr4Nb20Pt12 | 18.554 | 36 | −255879.85361 | 0.032 | 0.0011 |
| Our DFT code | r2scan+rvv10 | 500 | Sr4Nb20Pt12 | 18.557 | 36 | −255879.85406 | −0.006 | 0.0029 |
| Our DFT code | r2scan+rvv10 | 500 | Sr4Nb20Pt12 | 18.758 | 36 | −255878.39582 | −0.071 | 0.0073 |
| Our DFT code | r2scan+rvv10 | 500 | Sr4Nb20Pt12 | 18.750 | 36 | −255878.39570 | 0.008 | 0.0075 |
| Our DFT code | r2scan+rvv10 | 500 | Sr4Nb20Pt12 | 18.935 | 36 | −255879.80812 | −3.037 | 0.0043 |
| Our DFT code | r2scan+rvv10 | 500 | Sr4Nb20Pt12 | 18.567 | 36 | −255880.01207 | −0.244 | 0.0081 |
| Our DFT code | r2scan+rvv10 | 500 | Sr4Nb20Pt12 | 18.535 | 36 | −255880.01237 | 0.017 | 0.0056 |
| Our DFT code | r2scan+rvv10 | 500 | Sr4Nb20Pt12 | 18.537 | 36 | −255880.01244 | −0.003 | 0.0058 |
| Our DFT code | r2scan+rvv10 | 500 | Sr4Nb20Pt12 | 18.798 | 36 | −255878.05791 | −0.015 | 0.0034 |
| Our DFT code | r2scan+rvv10 | 500 | Sr4Nb20Pt12 | 18.895 | 36 | −255877.31003 | 0.093 | 0.0047 |
| Our DFT code | r2scan+rvv10 | 500 | Sr4Nb20Pt12 | 18.907 | 36 | −255877.31086 | −0.015 | 0.0057 |
